# A search for the first reaction for F1-1: CsAl3HgH12

Its self-consistent runs, the preliminary ones and those for corrections included. Energies and band edges depend on the cutoff and k-points, and different programs and functionals share no zero
| Program | Functional | Cutoff (eV) | Cell | Å³/atom | k-points | Energy (eV) | Pressure (GPa) | Largest force (eV/Å) |
| --- | --- | --- | --- | --- | --- | --- | --- | --- |
| VASP | r2scan+rvv10 (spin) | 500 | H2 | 11.780 | 30 | −6.81535 |  | 0.0908 |
| VASP | r2scan+rvv10 | 600 | H2 | 12.342 | 18 | −6.82594 | −0.005 | 0.0026 |
| VASP | r2scan+rvv10 | 600 | H2 | 92.855 | 18 | −6.81724 | 0.263 | 0.1969 |
| VASP | r2scan+rvv10 | 600 | H2 | 10.132 | 6 | −6.82784 | −0.079 | 0.0261 |
| VASP | r2scan+rvv10 | 600 | H2 | 13.816 | 22 | −6.82545 | −0.001 | 0.0009 |
| VASP | r2scan+rvv10 | 600 | H2 | 12.010 | 18 | −6.82565 | −0.008 | 0.0040 |
| VASP | r2scan+rvv10 | 600 | H2 | 12.010 | 75 | −6.82583 | −0.173 | 0.0041 |
| VASP | r2scan+rvv10 (spin) | 500 | Al2H6 | 8.595 | 13 | −34.39254 |  | 0.0650 |
| VASP | r2scan+rvv10 | 600 | Al2H6 | 8.174 | 13 | −34.44717 | 0.029 | 0.0053 |
| VASP | r2scan+rvv10 | 600 | Al2H6 | 8.174 | 44 | −34.44809 | −0.131 | 0.0048 |
| VASP | r2scan+rvv10 (spin) | 500 | Cs3Hg33 | 29.489 | 2 | −1689.34944 |  | 0.1146 |
| VASP | r2scan+rvv10 | 600 | Cs3Hg33 | 28.183 | 4 | −1689.93696 | −0.066 | 0.0056 |
| VASP | r2scan+rvv10 (spin) | 500 | Cs3Hg33 | 28.183 | 6 | −1689.70098 |  | 0.0107 |
| VASP | r2scan+rvv10 | 500 | Cs3Hg33 | 28.183 | 6 | −1689.70096 |  | 0.0126 |
| VASP | r2scan+rvv10 | 600 | Cs3Hg33 | 28.183 | 8 | −1689.99333 | −0.075 | 0.0148 |
| VASP | r2scan+rvv10 (spin) | 500 | Cs2Al2H8 | 18.777 | 8 | −96.74796 |  | 0.0434 |
| VASP | r2scan+rvv10 | 600 | Cs2Al2H8 | 18.314 | 5 | −96.77578 | 0.009 | 0.0005 |
| VASP | r2scan+rvv10 | 600 | Cs2Al2H8 | 18.314 | 20 | −96.78019 | −0.051 | 0.0012 |
| VASP | r2scan+rvv10 | 600 | C1O2 | 650.000 | 1 | −25.19197 | −0.000 | 0.0070 |
| VASP | r2scan+rvv10 | 600 | C1O2 | 650.000 | 1 | −25.19197 | −0.000 | 0.0072 |
| VASP | r2scan+rvv10 (spin) | 500 | C4O8 | 17.268 | 4 | −101.83379 |  | 0.3835 |
| VASP | r2scan+rvv10 | 600 | C4O8 | 13.412 | 4 | −102.13509 | −0.075 | 0.0238 |
| VASP | r2scan+rvv10 | 600 | C4O8 | 13.446 | 4 | −102.13466 | −0.008 | 0.0006 |
| VASP | r2scan+rvv10 | 600 | C4O8 | 13.446 | 15 | −102.13500 | −0.185 | 0.0004 |
| VASP | r2scan+rvv10 (spin) | 500 | C4O8 | 14.733 | 6 | −102.00402 |  | 0.3249 |
| VASP | r2scan+rvv10 | 600 | C4O8 | 13.441 | 4 | −102.13432 | −0.038 | 0.0099 |
| VASP | r2scan+rvv10 | 600 | C4O8 | 13.441 | 15 | −102.13514 | −0.208 | 0.0097 |
| VASP | r2scan+rvv10 (spin) | 500 | C2O4 | 14.759 | 18 | −50.96311 |  | 0.3321 |
| VASP | r2scan+rvv10 | 600 | C2O4 | 13.429 | 15 | −51.01568 | −0.078 | 0.0307 |
| VASP | r2scan+rvv10 | 600 | C2O4 | 13.429 | 60 | −51.01582 | −0.233 | 0.0301 |
| VASP | r2scan+rvv10 (spin) | 500 | Al4O6 | 8.514 | 13 | −95.09788 |  | 0.0292 |
| VASP | r2scan+rvv10 | 600 | Al4O6 | 8.441 | 10 | −95.10422 | 0.030 | 0.0027 |
| VASP | r2scan+rvv10 | 600 | Al4O6 | 8.441 | 32 | −95.10554 | 0.064 | 0.0028 |
| VASP | r2scan+rvv10 (spin) | 500 | H4C1 | 12.185 | 10 | −24.72816 |  | 0.0042 |
| VASP | r2scan+rvv10 | 600 | H4C1 | 9.029 | 8 | −24.77863 | 0.010 | 0.0042 |
| VASP | r2scan+rvv10 | 600 | H4C1 | 8.974 | 8 | −24.77878 | −0.002 | 0.0001 |
| VASP | r2scan+rvv10 | 600 | H4C1 | 8.974 | 29 | −24.77927 | −0.202 | 0.0008 |
| VASP | r2scan+rvv10 (spin) | 500 | Cs4Al4H16 | 20.020 | 6 | −193.42420 |  | 0.0476 |
| VASP | r2scan+rvv10 | 600 | Cs4Al4H16 | 18.817 | 5 | −193.53357 | 0.037 | 0.0116 |
| VASP | r2scan+rvv10 | 600 | Cs4Al4H16 | 18.817 | 16 | −193.53996 | −0.023 | 0.0114 |
| VASP | r2scan+rvv10 | 600 | C1H4 | 390.000 | 1 | −24.65855 | −0.006 | 0.0013 |
| VASP | r2scan+rvv10 | 600 | C1H4 | 390.000 | 1 | −24.65856 | −0.006 | 0.0012 |
